# A search for the first reaction for F1-1: Na2Li3In2Cu3Ag2Sn4S2O12

Its self-consistent runs, the preliminary ones and those for corrections included. Energies and band edges depend on the cutoff and k-points, and different programs and functionals share no zero
| Program | Functional | Cutoff (eV) | Cell | Å³/atom | k-points | Energy (eV) | Pressure (GPa) | Largest force (eV/Å) |
| --- | --- | --- | --- | --- | --- | --- | --- | --- |
| VASP | r2scan+rvv10 (spin) | 500 | In16O24 | 13.093 | 4 | −570.43758 |  | 0.0326 |
| VASP | r2scan+rvv10 | 600 | In16O24 | 13.003 | 3 | −570.41631 | 0.024 | 0.0049 |
| VASP | r2scan+rvv10 | 600 | In16O24 | 13.003 | 8 | −570.43170 | 0.065 | 0.0064 |
| VASP | r2scan+rvv10 (spin) | 500 | Sn2O4 | 12.091 | 15 | −83.33456 |  | 0.0493 |
| VASP | r2scan+rvv10 | 600 | Sn2O4 | 12.034 | 12 | −83.33603 | −0.226 | 0.0032 |
| VASP | r2scan+rvv10 | 600 | Sn2O4 | 12.034 | 42 | −83.34061 | −0.148 | 0.0051 |
| VASP | r2scan+rvv10 (spin) | 500 | Na1In1S2 | 21.059 | 10 | −45.67285 |  | 0.0413 |
| VASP | r2scan+rvv10 | 600 | Na1In1S2 | 20.640 | 8 | −45.62071 | 0.138 | 0.0192 |
| VASP | r2scan+rvv10 | 600 | Na1In1S2 | 20.640 | 35 | −45.68149 | 0.060 | 0.0417 |
| VASP | r2scan+rvv10 (spin) | 500 | Li4Sn2O6 | 9.649 | 15 | −124.83000 |  | 0.0270 |
| VASP | r2scan+rvv10 | 600 | Li4Sn2O6 | 9.570 | 10 | −124.84735 | 0.087 | 0.0088 |
| VASP | r2scan+rvv10 | 600 | Li4Sn2O6 | 9.570 | 60 | −124.85040 | 0.076 | 0.0086 |
| VASP | r2scan+rvv10 (spin) | 500 | Na4S2O8 | 12.435 | 12 | −103.03082 |  | 0.0555 |
| VASP | r2scan+rvv10 | 600 | Na4S2O8 | 12.143 | 7 | −103.09043 | 0.019 | 0.0029 |
| VASP | r2scan+rvv10 | 600 | Na4S2O8 | 12.143 | 28 | −103.09106 | 0.049 | 0.0031 |
| VASP | r2scan+rvv10 (spin) | 500 | Na4In4Sn4O16 | 12.288 | 8 | −346.30389 |  | 0.1001 |
| VASP | r2scan+rvv10 | 600 | Na4In4Sn4O16 | 12.152 | 8 | −346.31914 | 0.001 | 0.0151 |
| VASP | r2scan+rvv10 | 600 | Na4In4Sn4O16 | 12.152 | 20 | −346.32817 | 0.006 | 0.0152 |
| VASP | r2scan+rvv10 | 600 | O1H2 | 650.000 | 1 | −15.06425 | −0.002 | 0.0013 |
| VASP | r2scan+rvv10 | 600 | O1H2 | 650.000 | 1 | −15.06426 | −0.002 | 0.0012 |
| VASP | r2scan+rvv10 (spin) | 500 | H24O12 | 7.553 | 6 | −189.25167 |  | 0.1471 |
| VASP | r2scan+rvv10 | 600 | H24O12 | 7.623 | 6 | −189.36404 | 0.038 | 0.0118 |
| VASP | r2scan+rvv10 | 600 | H24O12 | 7.623 | 16 | −189.36341 | −0.243 | 0.0126 |
| VASP | r2scan+rvv10 (spin) | 500 | H24O12 | 7.799 | 6 | −189.14530 |  | 0.1302 |
| VASP | r2scan+rvv10 | 600 | H24O12 | 7.701 | 6 | −189.29032 | 0.011 | 0.0062 |
| VASP | r2scan+rvv10 | 600 | H24O12 | 7.701 | 18 | −189.29003 | −0.193 | 0.0065 |
| VASP | r2scan+rvv10 (spin) | 500 | H8O4 | 6.227 | 12 | −63.04217 |  | 0.1829 |
| VASP | r2scan+rvv10 | 600 | H8O4 | 6.064 | 12 | −63.09340 | 0.126 | 0.0226 |
| VASP | r2scan+rvv10 | 600 | H8O4 | 6.064 | 40 | −63.09294 | −0.169 | 0.0225 |
| VASP | r2scan+rvv10 (spin) | 500 | In2H2O4 | 9.994 | 18 | −87.36744 |  | 0.1048 |
| VASP | r2scan+rvv10 | 600 | In2H2O4 | 9.930 | 16 | −87.36784 | 0.122 | 0.0064 |
| VASP | r2scan+rvv10 | 600 | In2H2O4 | 9.930 | 54 | −87.36928 | 0.011 | 0.0068 |
| VASP | r2scan+rvv10 (spin) | 500 | In4H12O12 | 9.056 | 6 | −238.44565 |  | 0.1405 |
| VASP | r2scan+rvv10 | 600 | In4H12O12 | 8.925 | 6 | −238.50595 | 0.019 | 0.0221 |
| VASP | r2scan+rvv10 | 600 | In4H12O12 | 8.925 | 23 | −238.50644 | 0.022 | 0.0235 |
| VASP | r2scan+rvv10 (spin) | 500 | Na3Li1Sn2O6 | 11.455 | 14 | −121.46807 |  | 0.0359 |
| VASP | r2scan+rvv10 | 600 | Na3Li1Sn2O6 | 11.305 | 10 | −121.48380 | 0.090 | 0.0090 |
| VASP | r2scan+rvv10 | 600 | Na3Li1Sn2O6 | 11.305 | 53 | −121.48602 | 0.077 | 0.0083 |
| VASP | r2scan+rvv10 (spin) | 500 | Na2Cu10S6 | 16.087 | 6 | −167.04808 |  | 0.0173 |
| VASP | r2scan+rvv10 | 600 | Na2Cu10S6 | 15.688 | 8 | −167.03317 | −0.006 | 0.0023 |
| VASP | r2scan+rvv10 (spin) | 500 | Na2Cu10S6 | 15.688 | 15 | −167.05952 |  | 0.0102 |
| VASP | r2scan+rvv10 | 500 | Na2Cu10S6 | 15.688 | 15 | −167.05953 |  | 0.0106 |
| VASP | r2scan+rvv10 | 600 | Na2Cu10S6 | 15.688 | 28 | −167.02551 | −0.015 | 0.0064 |
| VASP | r2scan+rvv10 (spin) | 500 | Li4Sn2H12O12 | 8.634 | 10 | −220.17876 |  | 0.1681 |
| VASP | r2scan+rvv10 | 600 | Li4Sn2H12O12 | 8.294 | 6 | −220.34928 | 0.023 | 0.0252 |
| VASP | r2scan+rvv10 | 600 | Li4Sn2H12O12 | 8.294 | 30 | −220.35046 | −0.125 | 0.0247 |
| VASP | r2scan+rvv10 (spin) | 500 | Li2Na2O6Sn2 | 11.012 | 14 | −122.48596 |  | 0.0253 |
| VASP | r2scan+rvv10 | 600 | Li2Na2O6Sn2 | 10.902 | 10 | −122.50499 | −0.044 | 0.0092 |
| VASP | r2scan+rvv10 | 600 | Li2Na2O6Sn2 | 10.902 | 55 | −122.50666 | −0.042 | 0.0092 |
| VASP | r2scan+rvv10 (spin) | 500 | Na4Sn2O6 | 12.007 | 14 | −120.21520 |  | 0.0223 |
| VASP | r2scan+rvv10 | 600 | Na4Sn2O6 | 11.827 | 10 | −120.22778 | −0.004 | 0.0077 |
| VASP | r2scan+rvv10 | 600 | Na4Sn2O6 | 11.827 | 52 | −120.22981 | −0.001 | 0.0079 |
| VASP | r2scan+rvv10 (spin) | 500 | H6Na2O6Sn1 | 9.360 | 11 | −107.89350 |  | 0.1694 |
| VASP | r2scan+rvv10 | 600 | H6Na2O6Sn1 | 9.064 | 11 | −107.94223 | 0.172 | 0.0227 |
| VASP | r2scan+rvv10 | 600 | H6Na2O6Sn1 | 9.064 | 32 | −107.94252 | 0.085 | 0.0220 |
